# A shear to the peak of the stress for F1-1: V3Sn5ClO12

Its self-consistent runs, the preliminary ones and those for corrections included. Energies and band edges depend on the program, functional, cutoff and k-points
| Program | Functional | Cutoff (eV) | Cell | Å³/atom | k-points | Energy (eV) | Pressure (GPa) | Largest force (eV/Å) |
| --- | --- | --- | --- | --- | --- | --- | --- | --- |
| Our DFT code | r2scan+rvv10 (spin) | 500 | Sn15V9O36Cl3 | 13.034 | 6 | −140535.08109 | −0.276 | 0.1249 |
| Our DFT code | r2scan+rvv10 (spin) | 500 | Sn15V9O36Cl3 | 13.014 | 17 | −140535.11779 | −0.004 | 0.0047 |
| Our DFT code | r2scan+rvv10 (spin) | 500 | Sn15V9O36Cl3 | 13.014 | 39 | −140535.11151 | 0.016 | 0.2129 |
| Our DFT code | r2scan+rvv10 (spin) | 500 | Sn15V9O36Cl3 | 13.016 | 39 | −140535.14101 | −0.009 | 0.0093 |
| Our DFT code | r2scan+rvv10 (spin) | 500 | Sn15V9O36Cl3 | 13.016 | 30 | −140535.14914 | −0.122 | 0.0005 |
| Our DFT code | r2scan+rvv10 (spin) | 500 | Sn15V9O36Cl3 | 13.147 | 30 | −140535.10000 | −1.065 | 0.0009 |
| Our DFT code | r2scan+rvv10 (spin) | 500 | Sn15V9O36Cl3 | 13.147 | 30 | −140535.07174 | −1.471 | 0.0019 |
| Our DFT code | r2scan+rvv10 (spin) | 500 | Sn15V9O36Cl3 | 13.147 | 30 | −140535.09320 | −1.247 | 0.0023 |
| Our DFT code | r2scan+rvv10 (spin) | 500 | Sn15V9O36Cl3 | 13.001 | 30 | −140535.14955 | 0.004 | 0.0020 |
| Our DFT code | r2scan+rvv10 (spin) | 500 | Sn15V9O36Cl3 | 13.001 | 30 | −140535.14955 | −0.002 | 0.0018 |
| Our DFT code | r2scan+rvv10 (spin) | 500 | Sn15V9O36Cl3 | 13.001 | 30 | −140535.14955 | −0.002 | 0.0016 |
| Our DFT code | r2scan+rvv10 (spin) | 500 | Sn15V9O36Cl3 | 12.956 | 30 | −140534.85227 | 0.129 | 0.0010 |
| Our DFT code | r2scan+rvv10 (spin) | 500 | Sn15V9O36Cl3 | 12.980 | 30 | −140534.85449 | −0.086 | 0.0019 |
| Our DFT code | r2scan+rvv10 (spin) | 500 | Sn15V9O36Cl3 | 12.972 | 30 | −140534.85457 | −0.009 | 0.0015 |
| Our DFT code | r2scan+rvv10 (spin) | 500 | Sn15V9O36Cl3 | 12.971 | 30 | −140534.85465 | 0.001 | 0.0016 |
| Our DFT code | r2scan+rvv10 (spin) | 500 | Sn15V9O36Cl3 | 12.932 | 30 | −140533.84572 | 0.223 | 0.0016 |
| Our DFT code | r2scan+rvv10 (spin) | 500 | Sn15V9O36Cl3 | 12.953 | 30 | −140533.84568 | −0.014 | 0.0009 |
| Our DFT code | r2scan+rvv10 (spin) | 500 | Sn15V9O36Cl3 | 12.935 | 30 | −140532.16338 | −0.098 | 0.0030 |
| Our DFT code | r2scan+rvv10 (spin) | 500 | Sn15V9O36Cl3 | 12.919 | 30 | −140532.15027 | −0.007 | 0.0096 |
| Our DFT code | r2scan+rvv10 (spin) | 500 | Sn15V9O36Cl3 | 12.884 | 30 | −140529.93317 | −0.378 | 0.0077 |
| Our DFT code | r2scan+rvv10 (spin) | 500 | Sn15V9O36Cl3 | 12.838 | 30 | −140529.91492 | −0.004 | 0.0099 |
| Our DFT code | r2scan+rvv10 (spin) | 500 | Sn15V9O36Cl3 | 12.758 | 30 | −140529.51959 | 3.485 | 0.0089 |
| Our DFT code | r2scan+rvv10 (spin) | 500 | Sn15V9O36Cl3 | 13.049 | 30 | −140530.44167 | 1.993 | 0.0053 |
| Our DFT code | r2scan+rvv10 (spin) | 500 | Sn15V9O36Cl3 | 13.317 | 30 | −140530.86129 | 1.021 | 0.0069 |
| Our DFT code | r2scan+rvv10 (spin) | 500 | Sn15V9O36Cl3 | 13.520 | 30 | −140530.95048 | 0.372 | 0.0083 |
| Our DFT code | r2scan+rvv10 (spin) | 500 | Sn15V9O36Cl3 | 13.625 | 30 | −140530.96597 | 0.082 | 0.0060 |
| Our DFT code | r2scan+rvv10 (spin) | 500 | Sn15V9O36Cl3 | 13.653 | 30 | −140530.96786 | −0.006 | 0.0126 |
| Our DFT code | r2scan+rvv10 (spin) | 500 | Sn15V9O36Cl3 | 13.651 | 30 | −140530.96795 | 0.026 | 0.0120 |
| Our DFT code | r2scan+rvv10 (spin) | 500 | Sn15V9O36Cl3 | 13.654 | 30 | −140530.96807 | −0.008 | 0.0130 |
| Our DFT code | r2scan+rvv10 (spin) | 500 | Sn15V9O36Cl3 | 12.879 | 30 | −140531.08880 | 0.014 | 0.0090 |
| Our DFT code | r2scan+rvv10 (spin) | 500 | Sn15V9O36Cl3 | 12.798 | 30 | −140529.19083 | −0.260 | 0.0087 |
| Our DFT code | r2scan+rvv10 (spin) | 500 | Sn15V9O36Cl3 | 12.811 | 30 | −140529.45907 | −0.132 | 0.0125 |
| Our DFT code | r2scan+rvv10 (spin) | 500 | Sn15V9O36Cl3 | 12.805 | 30 | −140529.51818 | 0.044 | 0.0122 |
| Our DFT code | r2scan+rvv10 (spin) | 500 | Sn15V9O36Cl3 | 12.859 | 30 | −140530.51444 | 0.002 | 0.0052 |
| Our DFT code | r2scan+rvv10 (spin) | 500 | Sn15V9O36Cl3 | 12.818 | 30 | −140529.29532 | −0.046 | 0.0109 |
